# A search for the full decomposition for S1: EuAs3W3O18

Its self-consistent runs, the preliminary ones and those for corrections included. Energies and band edges depend on the cutoff and k-points, and different programs and functionals share no zero
| Program | Functional | Cutoff (eV) | Cell | Å³/atom | k-points | Energy (eV) | Pressure (GPa) | Largest force (eV/Å) |
| --- | --- | --- | --- | --- | --- | --- | --- | --- |
| VASP | r2scan+rvv10 (spin) | 500 | As8O20 | 12.287 | 9 | −264.60249 |  | 0.0824 |
| VASP | r2scan+rvv10 | 600 | As8O20 | 12.138 | 6 | −264.63258 | −0.054 | 0.0322 |
| VASP | r2scan+rvv10 | 600 | As8O20 | 12.138 | 18 | −264.64078 | −0.042 | 0.0330 |
| VASP | r2scan+rvv10 (spin) | 500 | W8O24 | 13.453 | 10 | −637.95511 |  | 0.4422 |
| VASP | r2scan+rvv10 | 600 | W8O24 | 12.775 | 6 | −638.16603 | −0.126 | 0.0266 |
| VASP | r2scan+rvv10 | 600 | W8O24 | 12.775 | 26 | −638.22359 | −0.136 | 0.0667 |
| VASP | r2scan+rvv10 (spin) | 500 | Eu2As2O8 | 12.292 | 8 | −181.08066 |  | 0.1109 |
| VASP | r2scan+rvv10 (spin) | 600 | Eu2As2O8 | 12.089 | 8 | −181.11244 | 0.037 | 0.0014 |
| VASP | r2scan+rvv10 (spin) | 600 | Eu2As2O8 | 12.089 | 36 | −181.11246 | −0.032 | 0.0011 |
| VASP | r2scan+rvv10 (spin) | 500 | Eu2As2O8 | 12.089 | 14 | −181.10155 |  | 0.0090 |
| VASP | r2scan+rvv10 (spin) | 500 | Eu2As2O8 | 12.089 | 14 | −181.10125 |  | 0.0091 |
| VASP | r2scan+rvv10 (spin) | 500 | Eu4As4O16 | 12.089 | 20 | −362.19256 |  | 0.0224 |
| VASP | r2scan+rvv10 (spin) | 500 | Eu2As2O8 | 12.089 | 16 | −181.10301 |  | 0.0089 |
| VASP | r2scan+rvv10 (spin) | 600 | Eu2As2O8 | 12.089 | 26 | −181.11252 | −0.092 | 0.0041 |
| VASP | r2scan+rvv10 (spin) | 500 | As6W4 | 17.597 | 13 | −299.50187 |  | 0.3338 |
| VASP | r2scan+rvv10 | 600 | As6W4 | 17.295 | 20 | −299.57349 | −0.049 | 0.0102 |
| VASP | r2scan+rvv10 (spin) | 500 | As6W4 | 17.295 | 43 | −299.56064 |  | 0.1368 |
| VASP | r2scan+rvv10 | 500 | As6W4 | 17.295 | 43 | −299.56064 |  | 0.1366 |
| VASP | r2scan+rvv10 | 600 | As6W4 | 17.295 | 85 | −299.59791 | −0.182 | 0.1420 |
